# Local structure and the atoms' vibrations: Ho2Re3H18, polymorph S32

The nominal charges in Ho2Re3H18 are Ho +3, Re +4 and H -1.

Local structure and the atoms' vibrations of polymorph S32: near contacts, from the learned potential's harmonic phonons
| Pair | Contacts in the primitive cell | Mean length (Å) | Static variance (Å²) | Thermal σ² at 20 K (Å²) | At 300 K | Range of lengths (Å) | Range of σ² at 300 K |
| --- | --- | --- | --- | --- | --- | --- | --- |
| H–H | 1 | 1.694 | 0.0000 | 0.0295 | 0.0317 | 1.694 to 1.694 | 0.0317 to 0.0317 |
| Ho–H | 67 | 2.495 | 0.0353 | 0.0251 | 0.0448 | 2.213 to 2.939 | 0.0170 to 0.2564 |
| Re–H | 48 | 1.757 | 0.0076 | 0.0107 | 0.0113 | 1.633 to 1.942 | 0.0078 to 0.0241 |

The atoms' vibrations in S32, where β is the reduced partition function ratio for a nominal isotope one unit heavier than the element's mean mass
| Element | Kinetic energy at 300 K (meV) | Mean force constant (N/m) | 1000 ln β per mass unit at 300 K | At 600 K |
| --- | --- | --- | --- | --- |
| H | 111.04 | 99 | 1392.03 | 480.77 |
| Ho | 39.57 | 109 | 0.18 | 0.05 |
| Re | 41.70 | 621 | 0.60 | 0.19 |

Limits and warnings
The motion is harmonic, so the peaks are symmetric. These values have no error bar of their own. In a shaken cell the potential's harmonic forces are 1.01 times r²SCAN+rVV10's, and σ² goes as the inverse square root of that ratio when cold and as its inverse when hot.
With the force constants interpolated between the supercell's own wave vectors, S32 has imaginary modes down to 0.82i THz, which are left out of any sum that meets them. At q = (1/2, 0, 0) in the conventional cell's reciprocal axes, interpolation gives 0.79i THz, and a supercell that holds that wave vector gives 0.81i THz. So the structure may distort when cold, and values that hang on the lowest modes are unsure.
In S32 41% of the rms force at 300 K isn't harmonic, so its values at that temperature and above are rough.
For Ho in S32 48% of the rms force isn't harmonic at 100 K, so that element's motion is rough from there.
No separate long-range electric term is added to the phonons, so the splitting of longitudinal from transverse optical modes is missing at Γ and rough near it.
The H–H shell has no clear end, as the next distance after 1.694 Å is 1.720 Å.
The Ho–H shell has no clear end, as the next distance after 2.939 Å is 3.071 Å.
A shell ends at the widest gap in its distances that begins within 1.35 times the shortest. For loose contacts a small change of structure can move that end far, so their counts and means can't be compared between polymorphs. The H–H contacts stop at 1.694 Å, and the next is at 1.720 Å.
Hydrogen's ln β is rough, since it is first order in a mass that doubles.

Wall time and hardware
The phonons, the pair distributions and the neutron spectra together, in the learned potential, for S32 (46 atoms in the cell): 35 s on one H100 and 20 CPU cores, both shared with up to five other calculations.
